# A search for the first reaction for F1-1: KRbV3AgO9

Its self-consistent runs, the preliminary ones and those for corrections included. Energies and band edges depend on the cutoff and k-points, and different programs and functionals share no zero
| Program | Functional | Cutoff (eV) | Cell | Å³/atom | k-points | Energy (eV) | Pressure (GPa) | Largest force (eV/Å) |
| --- | --- | --- | --- | --- | --- | --- | --- | --- |
| VASP | r2scan+rvv10 (spin) | 500 | Rb4V4O12 | 17.173 | 8 | −247.30360 |  | 0.6226 |
| VASP | r2scan+rvv10 | 600 | Rb4V4O12 | 16.701 | 5 | −247.43770 | −0.048 | 0.0117 |
| VASP | r2scan+rvv10 | 600 | Rb4V4O12 | 16.701 | 22 | −247.43784 | −0.063 | 0.0124 |
| VASP | r2scan+rvv10 (spin) | 500 | K2V4Ag2O12 | 14.978 | 9 | −230.82541 |  | 0.5383 |
| VASP | r2scan+rvv10 | 600 | K2V4Ag2O12 | 14.632 | 6 | −231.00874 | −0.023 | 0.0304 |
| VASP | r2scan+rvv10 | 600 | K2V4Ag2O12 | 14.632 | 24 | −231.00837 | −0.032 | 0.0303 |
| VASP | r2scan+rvv10 (spin) | 500 | V2Ag6O8 | 14.434 | 9 | −210.65003 |  | 0.3415 |
| VASP | r2scan+rvv10 | 600 | V2Ag6O8 | 14.088 | 6 | −210.84036 | 0.165 | 0.0288 |
| VASP | r2scan+rvv10 | 600 | V2Ag6O8 | 14.088 | 34 | −210.84067 | 0.189 | 0.0289 |
| VASP | r2scan+rvv10 (spin) | 500 | K4V4O12 | 15.663 | 8 | −216.45927 |  | 0.6091 |
| VASP | r2scan+rvv10 | 600 | K4V4O12 | 15.178 | 6 | −216.59901 | −0.028 | 0.0071 |
| VASP | r2scan+rvv10 | 600 | K4V4O12 | 15.178 | 22 | −216.59818 | −0.029 | 0.0053 |
| VASP | r2scan+rvv10 (spin) | 500 | Rb3V5O14 | 15.825 | 8 | −264.05617 |  | 0.8256 |
| VASP | r2scan+rvv10 | 600 | Rb3V5O14 | 15.190 | 4 | −264.22837 | −0.031 | 0.0129 |
| VASP | r2scan+rvv10 | 600 | Rb3V5O14 | 15.190 | 16 | −264.22981 | −0.004 | 0.0149 |
| VASP | r2scan+rvv10 | 600 | C1O2 | 650.000 | 1 | −25.19194 | −0.000 | 0.0065 |
| VASP | r2scan+rvv10 | 600 | C1O2 | 650.000 | 1 | −25.19194 | −0.000 | 0.0066 |
| VASP | r2scan+rvv10 (spin) | 500 | C4O8 | 17.268 | 4 | −101.83379 |  | 0.3835 |
| VASP | r2scan+rvv10 | 600 | C4O8 | 13.412 | 4 | −102.13509 | −0.075 | 0.0238 |
| VASP | r2scan+rvv10 | 600 | C4O8 | 13.446 | 4 | −102.13466 | −0.008 | 0.0006 |
| VASP | r2scan+rvv10 | 600 | C4O8 | 13.446 | 15 | −102.13500 | −0.185 | 0.0004 |
| VASP | r2scan+rvv10 (spin) | 500 | C4O8 | 14.733 | 6 | −102.00402 |  | 0.3249 |
| VASP | r2scan+rvv10 | 600 | C4O8 | 13.441 | 4 | −102.13432 | −0.039 | 0.0099 |
| VASP | r2scan+rvv10 | 600 | C4O8 | 13.441 | 15 | −102.13514 | −0.208 | 0.0097 |
| VASP | r2scan+rvv10 (spin) | 500 | C2O4 | 14.759 | 18 | −50.96311 |  | 0.3321 |
| VASP | r2scan+rvv10 | 600 | C2O4 | 13.429 | 15 | −51.01568 | −0.078 | 0.0307 |
| VASP | r2scan+rvv10 | 600 | C2O4 | 13.429 | 60 | −51.01582 | −0.232 | 0.0301 |
| VASP | r2scan+rvv10 (spin) | 500 | Ag4C2O6 | 12.613 | 16 | −139.72396 |  | 0.2112 |
| VASP | r2scan+rvv10 | 600 | Ag4C2O6 | 12.113 | 16 | −139.86158 | −0.072 | 0.0360 |
| VASP | r2scan+rvv10 | 600 | Ag4C2O6 | 12.113 | 64 | −139.86215 | −0.115 | 0.0359 |
| VASP | r2scan+rvv10 | 600 | Ag4C2O6 | 12.113 | 54 | −139.86196 | −0.116 | 0.0356 |
| VASP | r2scan+rvv10 (spin) | 500 | K4O10C4 | 13.971 | 10 | −162.16899 |  | 0.1249 |
| VASP | r2scan+rvv10 | 600 | K4O10C4 | 13.532 | 8 | −162.25308 | 0.024 | 0.0182 |
| VASP | r2scan+rvv10 | 600 | K4O10C4 | 13.532 | 30 | −162.25296 | −0.071 | 0.0178 |
| VASP | r2scan+rvv10 (spin) | 500 | K3V5O14 | 14.844 | 8 | −240.78614 |  | 0.8259 |
| VASP | r2scan+rvv10 | 600 | K3V5O14 | 14.301 | 6 | −240.95703 | −0.049 | 0.0113 |
| VASP | r2scan+rvv10 | 600 | K3V5O14 | 14.301 | 16 | −240.95821 | −0.033 | 0.0113 |
| VASP | r2scan+rvv10 (spin) | 500 | Rb2V6O16 | 13.781 | 8 | −280.36729 |  | 0.9606 |
| VASP | r2scan+rvv10 | 600 | Rb2V6O16 | 13.312 | 6 | −280.58316 | 0.004 | 0.0093 |
| VASP | r2scan+rvv10 | 600 | Rb2V6O16 | 13.312 | 24 | −280.58374 | 0.015 | 0.0083 |
| VASP | r2scan+rvv10 (spin) | 500 | V4Ag4O12 | 12.446 | 9 | −245.12020 |  | 0.6026 |
| VASP | r2scan+rvv10 | 600 | V4Ag4O12 | 12.220 | 6 | −245.32573 | −0.014 | 0.0069 |
| VASP | r2scan+rvv10 | 600 | V4Ag4O12 | 12.220 | 33 | −245.32228 | −0.008 | 0.0103 |
| VASP | r2scan+rvv10 (spin) | 500 | K2V6O16 | 13.277 | 9 | −264.77650 |  | 0.9135 |
| VASP | r2scan+rvv10 | 600 | K2V6O16 | 12.805 | 6 | −264.98986 | −0.009 | 0.0389 |
| VASP | r2scan+rvv10 | 600 | K2V6O16 | 12.805 | 26 | −264.98995 | −0.016 | 0.0389 |
| VASP | r2scan+rvv10 (spin) | 500 | K4Ag4C4O12 | 14.621 | 6 | −250.94950 |  | 0.0963 |
| VASP | r2scan+rvv10 | 600 | K4Ag4C4O12 | 13.893 | 4 | −251.20055 | 0.008 | 0.0075 |
| VASP | r2scan+rvv10 | 600 | K4Ag4C4O12 | 13.893 | 17 | −251.20058 | −0.103 | 0.0081 |
| VASP | r2scan+rvv10 (spin) | 500 | V4Ag2O11 | 11.955 | 12 | −200.69829 |  | 0.8824 |
| VASP | r2scan+rvv10 | 600 | V4Ag2O11 | 11.699 | 12 | −200.87321 | −0.044 | 0.0057 |
| VASP | r2scan+rvv10 | 600 | V4Ag2O11 | 11.699 | 51 | −200.87361 | −0.095 | 0.0056 |
| VASP | r2scan+rvv10 (spin) | 500 | V4Ag2O11 | 11.699 | 17 | −200.75946 |  | 0.0154 |
| VASP | r2scan+rvv10 | 500 | V4Ag2O11 | 11.699 | 17 | −200.75946 |  | 0.0175 |
| VASP | r2scan+rvv10 | 600 | V4Ag2O11 | 11.699 | 39 | −200.87344 | −0.092 | 0.0055 |
| VASP | r2scan+rvv10 (spin) | 500 | K4Ag4C4O12 | 15.053 | 6 | −250.80335 |  | 0.3997 |
| VASP | r2scan+rvv10 | 600 | K4Ag4C4O12 | 13.878 | 4 | −251.20058 | 0.070 | 0.0092 |
| VASP | r2scan+rvv10 | 600 | K4Ag4C4O12 | 13.878 | 17 | −251.20045 | −0.040 | 0.0100 |
